# A search for the first reaction for S1: MnAsTe4F

Its self-consistent runs, the preliminary ones and those for corrections included. Energies and band edges depend on the cutoff and k-points, and different programs and functionals share no zero
| Program | Functional | Cutoff (eV) | Cell | Å³/atom | k-points | Energy (eV) | Pressure (GPa) | Largest force (eV/Å) |
| --- | --- | --- | --- | --- | --- | --- | --- | --- |
| VASP | r2scan+rvv10 (spin) | 500 | Te6As4 | 30.894 | 9 | −208.63854 |  | 0.1947 |
| VASP | r2scan+rvv10 | 600 | Te6As4 | 29.605 | 9 | −208.73645 | −0.020 | 0.0151 |
| VASP | r2scan+rvv10 | 600 | Te6As4 | 29.605 | 29 | −208.77343 | −0.001 | 0.0974 |
| VASP | r2scan+rvv10 (spin) | 500 | Mn1Te2 | 28.590 | 12 | −67.66886 |  | 0.1102 |
| VASP | r2scan+rvv10 (spin) | 600 | Mn1Te2 | 26.371 | 24 | −67.75947 | −0.021 | 0.0014 |
| VASP | r2scan+rvv10 (spin) | 600 | Mn1Te2 | 26.341 | 24 | −67.75934 | −0.006 | 0.0045 |
| VASP | r2scan+rvv10 (spin) | 500 | Mn2Te4 | 26.341 | 78 | −135.31860 |  | 0.0930 |
| VASP | r2scan+rvv10 (spin) | 500 | Mn1Te2 | 26.341 | 65 | −67.76427 |  | 0.0198 |
| VASP | r2scan+rvv10 (spin) | 500 | Mn1Te2 | 26.341 | 50 | −67.76738 |  | 0.0297 |
| VASP | r2scan+rvv10 (spin) | 500 | Mn2Te4 | 26.341 | 25 | −135.35837 |  | 0.1748 |
| VASP | r2scan+rvv10 (spin) | 500 | Mn2Te4 | 26.341 | 66 | −135.28787 |  | 0.0666 |
| VASP | r2scan+rvv10 (spin) | 600 | Mn1Te2 | 26.341 | 173 | −67.77096 | 0.084 | 0.0044 |
| VASP | r2scan+rvv10 (spin) | 500 | Mn1Te2 | 28.590 | 40 | −67.71774 |  | 0.1965 |
| VASP | r2scan+rvv10 (spin) | 500 | Mn2Te4 | 28.590 | 78 | −135.26511 |  | 0.1144 |
| VASP | r2scan+rvv10 (spin) | 500 | Mn1Te2 | 28.590 | 65 | −67.71572 |  | 0.1742 |
| VASP | r2scan+rvv10 (spin) | 500 | Te1Mn1F2 | 21.337 | 10 | −54.59274 |  | 0.1096 |
| VASP | r2scan+rvv10 (spin) | 600 | Te1Mn1F2 | 20.417 | 14 | −54.68551 | 0.010 | 0.0028 |
| VASP | r2scan+rvv10 (spin) | 500 | Te2Mn2F4 | 20.417 | 31 | −109.35763 |  | 0.0177 |
| VASP | r2scan+rvv10 (spin) | 500 | Te1Mn1F2 | 20.417 | 28 | −54.68816 |  | 0.0008 |
| VASP | r2scan+rvv10 (spin) | 500 | Te1Mn1F2 | 20.417 | 21 | −54.67830 |  | 0.0007 |
| VASP | r2scan+rvv10 (spin) | 500 | Te2Mn2F4 | 20.417 | 14 | −109.37866 |  | 0.0117 |
| VASP | r2scan+rvv10 (spin) | 600 | Te1Mn1F2 | 20.417 | 160 | −54.66231 | 0.278 | 0.0032 |
| VASP | r2scan+rvv10 (spin) | 500 | Te1Mn1F1 | 21.511 | 13 | −48.25996 |  | 0.0753 |
| VASP | r2scan+rvv10 (spin) | 600 | Te1Mn1F1 | 20.163 | 28 | −48.33670 | −0.048 | 0.0054 |
| VASP | r2scan+rvv10 (spin) | 600 | Te1Mn1F1 | 20.076 | 24 | −48.37193 | 0.004 | 0.0092 |
| VASP | r2scan+rvv10 (spin) | 500 | Te2Mn2F2 | 20.076 | 86 | −96.71466 |  | 0.0775 |
| VASP | r2scan+rvv10 (spin) | 500 | Te1Mn1F1 | 20.076 | 69 | −48.35582 |  | 0.0443 |
| VASP | r2scan+rvv10 (spin) | 500 | Te1Mn1F1 | 20.076 | 54 | −48.34782 |  | 0.0445 |
| VASP | r2scan+rvv10 (spin) | 500 | Te2Mn2F2 | 20.076 | 27 | −96.70219 |  | 0.0545 |
| VASP | r2scan+rvv10 (spin) | 500 | Te2Mn2F2 | 20.076 | 92 | −96.71463 |  | 0.0662 |
| VASP | r2scan+rvv10 (spin) | 500 | Te4Mn4F4 | 20.076 | 49 | −193.27560 |  | 0.1136 |
| VASP | r2scan+rvv10 (spin) | 600 | Te2Mn2F2 | 19.985 | 22 | −96.79231 | 0.032 | 0.0029 |
| VASP | r2scan+rvv10 (spin) | 600 | Te2Mn2F2 | 19.985 | 112 | −96.79501 | 0.062 | 0.0182 |
| VASP | r2scan+rvv10 (spin) | 500 | Te1Mn1F1 | 21.511 | 50 | −48.29878 |  | 0.1389 |
| VASP | r2scan+rvv10 (spin) | 500 | Te2Mn2F2 | 21.511 | 78 | −96.65507 |  | 0.0660 |
| VASP | r2scan+rvv10 (spin) | 500 | Te1Mn1F1 | 21.511 | 58 | −48.31128 |  | 0.0370 |
| VASP | r2scan+rvv10 (spin) | 600 | Te2Mn2F2 | 19.527 | 21 | −96.81198 | −0.013 | 0.0303 |
| VASP | r2scan+rvv10 (spin) | 600 | Te2Mn2F2 | 19.453 | 26 | −96.83683 | 0.029 | 0.0064 |
| VASP | r2scan+rvv10 (spin) | 500 | Mn2F4 | 13.054 | 12 | −60.77166 |  | 0.0052 |
| VASP | r2scan+rvv10 (spin) | 600 | Mn2F4 | 12.962 | 12 | −60.76404 | −0.040 | 0.0031 |
| VASP | r2scan+rvv10 (spin) | 500 | Mn2F4 | 12.962 | 12 | −60.83609 |  | 0.0489 |
| VASP | r2scan+rvv10 (spin) | 500 | Mn2F4 | 12.962 | 12 | −60.77121 |  | 0.0065 |
| VASP | r2scan+rvv10 (spin) | 500 | Mn4F8 | 12.962 | 6 | −121.60784 |  | 0.0743 |
| VASP | r2scan+rvv10 (spin) | 500 | Mn4F8 | 12.962 | 14 | −121.60605 |  | 0.0508 |
| VASP | r2scan+rvv10 (spin) | 500 | Mn2F4 | 12.962 | 16 | −60.77453 |  | 0.0072 |
| VASP | r2scan+rvv10 (spin) | 500 | Mn4F8 | 12.962 | 9 | −121.54481 |  | 0.0379 |
| VASP | r2scan+rvv10 (spin) | 500 | Mn2F4 | 12.962 | 15 | −60.77092 |  | 0.0069 |
| VASP | r2scan+rvv10 (spin) | 600 | Mn2F4 | 12.962 | 36 | −60.82879 | −0.723 | 0.0454 |
